# HSE06 under pressure for F2-1: NaZn6Cu6Ag5I24

Its self-consistent runs, the preliminary ones and those for corrections included. Energies and band edges depend on the cutoff and k-points, and different programs and functionals share no zero. A gap that is reported also takes in k-points off these meshes
| Program | Functional | Cutoff (eV) | Cell | Å³/atom | k-points | Energy (eV) | Band edges on its mesh (eV) | Pressure (GPa) | Largest force (eV/Å) |
| --- | --- | --- | --- | --- | --- | --- | --- | --- | --- |
| Our DFT code | r2scan+rvv10 | 500 | Na1Ag5Cu6Zn6I24 | 32.417 | 19 | −279869.49283 | 6.2560 8.4361 | 0.125 | 0.0002 |
| Our DFT code | r2scan+rvv10 | 500 | Na1Ag5Cu6Zn6I24 | 32.743 | 19 | −279869.48694 | 6.1349 8.2856 | −0.110 | 0.0006 |
| Our DFT code | r2scan+rvv10 | 500 | Na1Ag5Cu6Zn6I24 | 32.743 | 19 | −279869.48719 | 6.1303 8.2870 | −0.106 | 0.0009 |
| Our DFT code | r2scan+rvv10 | 500 | Na1Ag5Cu6Zn6I24 | 32.743 | 19 | −279869.48896 | 6.1299 8.2870 | −0.107 | 0.0011 |
| Our DFT code | r2scan+rvv10 | 500 | Na1Ag5Cu6Zn6I24 | 32.417 | 19 | −279869.48422 | 6.2482 8.4383 | 0.133 | 0.0006 |
| Our DFT code | r2scan+rvv10 | 500 | Na1Ag5Cu6Zn6I24 | 32.417 | 19 | −279869.48294 | 6.2528 8.4366 | 0.129 | 0.0014 |
| Our DFT code | r2scan+rvv10 | 500 | Na1Ag5Cu6Zn6I24 | 32.417 | 19 | −279869.48668 | 6.2532 8.4386 | 0.132 | 0.0011 |
| Our DFT code | r2scan+rvv10 | 500 | Na1Ag5Cu6Zn6I24 | 31.775 | 19 | −279869.42995 | 6.5140 8.7383 | 0.635 | 0.0007 |
| Our DFT code | r2scan+rvv10 | 500 | Na1Ag5Cu6Zn6I24 | 33.072 | 19 | −279869.47467 | 6.0040 8.1411 | −0.325 | 0.0021 |
| Our DFT code | hse06 | 500 | Na1Ag5Cu6Zn6I24 | 32.417 | 6 | −279558.97773 | 5.5713 8.6807 |  |  |
| Our DFT code | r2scan+rvv10 | 500 | Na1Ag5Cu6Zn6I24 | 31.775 | 6 | −279869.42285 | 6.5142 8.7384 |  |  |
| Our DFT code | r2scan+rvv10 | 500 | Na1Ag5Cu6Zn6I24 | 32.417 | 6 | −279869.48604 | 6.2562 8.4362 |  |  |
| Our DFT code | r2scan+rvv10 | 500 | Na1Ag5Cu6Zn6I24 | 33.072 | 6 | −279869.46826 | 6.0042 8.1412 |  |  |
| Our DFT code | hse06 | 500 | Na1Ag5Cu6Zn6I24 | 31.775 | 6 | −279558.68114 | 5.8416 8.9805 |  |  |
| Our DFT code | hse06 | 500 | Na1Ag5Cu6Zn6I24 | 32.417 | 6 | −279558.98165 | 5.5708 8.6833 |  |  |
| Our DFT code | hse06 | 500 | Na1Ag5Cu6Zn6I24 | 33.072 | 6 | −279559.20429 | 5.3064 8.3929 |  |  |
